# A search for the whole electrode reaction for F1-1: Na4Tl2Zn12Ag3Hg3Au36

Its self-consistent runs, the preliminary ones and those for corrections included. Energies and band edges depend on the cutoff and k-points, and different programs and functionals share no zero
| Program | Functional | Cutoff (eV) | Cell | Å³/atom | k-points | Energy (eV) | Pressure (GPa) | Largest force (eV/Å) |
| --- | --- | --- | --- | --- | --- | --- | --- | --- |
| VASP | r2scan+rvv10 (spin) | 500 | Zn1Au1 | 15.577 | 14 | −58.32017 |  | 0.0000 |
| VASP | r2scan+rvv10 | 600 | Zn1Au1 | 15.433 | 35 | −58.35325 | 0.051 | 0.0000 |
| VASP | r2scan+rvv10 (spin) | 500 | Zn1Au1 | 15.433 | 60 | −58.35395 |  | 0.0000 |
| VASP | r2scan+rvv10 | 500 | Zn1Au1 | 15.433 | 60 | −58.35395 |  | 0.0000 |
| VASP | r2scan+rvv10 | 600 | Zn1Au1 | 15.433 | 140 | −58.36257 | −0.174 | 0.0000 |
| VASP | r2scan+rvv10 (spin) | 500 | Zn4Au12 | 16.820 | 8 | −629.19982 |  | 0.0458 |
| VASP | r2scan+rvv10 | 600 | Zn4Au12 | 16.355 | 12 | −629.49944 | −0.130 | 0.0105 |
| VASP | r2scan+rvv10 (spin) | 500 | Zn4Au12 | 16.355 | 27 | −629.42991 |  | 0.0326 |
| VASP | r2scan+rvv10 | 500 | Zn4Au12 | 16.355 | 27 | −629.42991 |  | 0.0357 |
| VASP | r2scan+rvv10 | 600 | Zn4Au12 | 16.355 | 42 | −629.50328 | 0.212 | 0.0704 |
| VASP | r2scan+rvv10 (spin) | 500 | Tl1Hg3 | 27.363 | 8 | −198.65180 |  | 0.0000 |
| VASP | r2scan+rvv10 | 600 | Tl1Hg3 | 26.381 | 10 | −198.79467 | 0.054 | 0.0000 |
| VASP | r2scan+rvv10 (spin) | 500 | Tl1Hg3 | 26.381 | 19 | −198.78901 |  | 0.0000 |
| VASP | r2scan+rvv10 | 500 | Tl1Hg3 | 26.381 | 19 | −198.78901 |  | 0.0000 |
| VASP | r2scan+rvv10 | 600 | Tl1Hg3 | 26.381 | 56 | −198.81708 | −0.273 | 0.0000 |
| VASP | r2scan+rvv10 (spin) | 500 | Au2Zn1Ag1 | 16.673 | 16 | −126.71312 |  | 0.0466 |
| VASP | r2scan+rvv10 | 600 | Au2Zn1Ag1 | 16.256 | 18 | −126.76081 | −0.077 | 0.0013 |
| VASP | r2scan+rvv10 (spin) | 500 | Au2Zn1Ag1 | 16.256 | 50 | −126.73096 |  | 0.0316 |
| VASP | r2scan+rvv10 | 500 | Au2Zn1Ag1 | 16.256 | 50 | −126.73096 |  | 0.0259 |
| VASP | r2scan+rvv10 | 600 | Au2Zn1Ag1 | 16.256 | 165 | −126.76214 | −0.031 | 0.0093 |
| VASP | r2scan+rvv10 (spin) | 500 | Au8Hg1Na3 | 20.239 | 5 | −457.23284 |  | 0.1447 |
| VASP | r2scan+rvv10 | 600 | Au8Hg1Na3 | 19.809 | 8 | −457.14643 | 0.013 | 0.0211 |
| VASP | r2scan+rvv10 (spin) | 500 | Au8Hg1Na3 | 19.809 | 16 | −457.27569 |  | 0.1457 |
| VASP | r2scan+rvv10 | 500 | Au8Hg1Na3 | 19.809 | 16 | −457.27568 |  | 0.1450 |
| VASP | r2scan+rvv10 | 600 | Au8Hg1Na3 | 19.809 | 28 | −457.25711 | −0.215 | 0.1474 |
| VASP | r2scan+rvv10 (spin) | 500 | Na3Tl1Au8 | 20.520 | 5 | −460.97585 |  | 0.1210 |
| VASP | r2scan+rvv10 | 600 | Na3Tl1Au8 | 20.190 | 8 | −460.97087 | −0.014 | 0.0070 |
| VASP | r2scan+rvv10 (spin) | 500 | Na3Tl1Au8 | 20.190 | 16 | −461.01485 |  | 0.2136 |
| VASP | r2scan+rvv10 | 500 | Na3Tl1Au8 | 20.190 | 16 | −461.01484 |  | 0.2131 |
| VASP | r2scan+rvv10 | 600 | Na3Tl1Au8 | 20.190 | 28 | −460.99208 | −0.276 | 0.2528 |
| VASP | r2scan+rvv10 | 600 | Na3Tl1Au8 | 20.055 | 28 | −461.06790 | 0.045 | 0.0168 |
| VASP | r2scan+rvv10 (spin) | 500 | Na2Au4 | 20.309 | 8 | −206.28670 |  | 0.0000 |
| VASP | r2scan+rvv10 | 600 | Na2Au4 | 19.809 | 8 | −206.32498 | 0.049 | 0.0000 |
| VASP | r2scan+rvv10 (spin) | 500 | Na2Au4 | 19.809 | 16 | −206.42751 |  | 0.0000 |
| VASP | r2scan+rvv10 | 500 | Na2Au4 | 19.809 | 16 | −206.42750 |  | 0.0000 |
| VASP | r2scan+rvv10 | 600 | Na2Au4 | 19.809 | 20 | −206.40251 | −0.011 | 0.0000 |
| VASP | r2scan+rvv10 (spin) | 500 | Au2Tl2 | 24.145 | 20 | −204.35172 |  | 0.1104 |
| VASP | r2scan+rvv10 | 600 | Au2Tl2 | 23.017 | 28 | −204.34654 | 0.014 | 0.0062 |
| VASP | r2scan+rvv10 (spin) | 500 | Au2Tl2 | 23.017 | 84 | −204.21382 |  | 0.1192 |
| VASP | r2scan+rvv10 | 500 | Au2Tl2 | 23.017 | 84 | −204.21381 |  | 0.1165 |
| VASP | r2scan+rvv10 | 600 | Au2Tl2 | 23.017 | 342 | −204.23861 | 0.277 | 0.0859 |
| VASP | r2scan+rvv10 (spin) | 500 | Li3Au1 | 15.498 | 8 | −63.04954 |  | 0.0000 |
| VASP | r2scan+rvv10 | 600 | Li3Au1 | 15.122 | 10 | −63.08870 | 0.014 | 0.0000 |
| VASP | r2scan+rvv10 | 600 | Li3Au1 | 15.122 | 72 | −63.06380 | −0.080 | 0.0000 |
| VASP | r2scan+rvv10 (spin) | 500 | Li3Hg1 | 17.050 | 12 | −61.99606 |  | 0.0000 |
| VASP | r2scan+rvv10 | 600 | Li3Hg1 | 17.019 | 18 | −61.98620 | 0.031 | 0.0000 |
| VASP | r2scan+rvv10 | 600 | Li3Hg1 | 17.032 | 18 | −61.98630 | 0.006 | 0.0000 |
| VASP | r2scan+rvv10 | 600 | Li3Hg1 | 17.032 | 163 | −61.97760 | −0.168 | 0.0000 |
| VASP | r2scan+rvv10 (spin) | 500 | Li26Tl6 | 18.381 | 3 | −428.03733 |  | 0.1076 |
| VASP | r2scan+rvv10 | 600 | Li26Tl6 | 18.016 | 3 | −428.42109 | 0.024 | 0.0071 |
| VASP | r2scan+rvv10 | 600 | Li26Tl6 | 18.016 | 10 | −428.09430 | −0.121 | 0.0305 |
| VASP | r2scan+rvv10 (spin) | 500 | Li2Zn2 | 14.240 | 10 | −25.86136 |  | 0.0000 |
| VASP | r2scan+rvv10 | 600 | Li2Zn2 | 14.127 | 10 | −25.86707 | 0.001 | 0.0000 |
| VASP | r2scan+rvv10 (spin) | 500 | Li2Zn2 | 14.127 | 22 | −25.86771 |  | 0.0000 |
| VASP | r2scan+rvv10 | 500 | Li2Zn2 | 14.127 | 22 | −25.86771 |  | 0.0000 |
| VASP | r2scan+rvv10 | 600 | Li2Zn2 | 14.127 | 73 | −25.89588 | −0.265 | 0.0000 |
| VASP | r2scan+rvv10 (spin) | 500 | Zn1Ag1Li2 | 15.149 | 8 | −35.94102 |  | 0.0000 |
| VASP | r2scan+rvv10 (spin) | 600 | Zn1Ag1Li2 | 14.956 | 10 | −35.99622 | 0.007 | 0.0000 |
| VASP | r2scan+rvv10 | 500 | Zn1Ag1Li2 | 14.956 | 20 | −36.03407 |  | 0.0000 |
| VASP | r2scan+rvv10 (spin) | 500 | Zn1Ag1Li2 | 14.956 | 20 | −36.03407 |  | 0.0000 |
| VASP | r2scan+rvv10 (spin) | 600 | Zn1Ag1Li2 | 14.956 | 72 | −36.05594 | −0.057 | 0.0000 |
| VASP | r2scan+rvv10 (spin) | 600 | Zn1Ag1Li2 | 14.956 | 72 | −36.05594 | −0.062 | 0.0000 |
| VASP | r2scan+rvv10 (spin) | 500 | Li30Au8 | 16.214 | 3 | −528.86465 |  | 0.0640 |
| VASP | r2scan+rvv10 | 600 | Li30Au8 | 16.251 | 4 | −529.34569 | −0.006 | 0.0126 |
| VASP | r2scan+rvv10 | 600 | Li30Au8 | 16.251 | 10 | −529.28456 | −0.121 | 0.0287 |
| VASP | r2scan+rvv10 (spin) | 500 | Li8Hg3 | 17.128 | 12 | −181.77611 |  | 0.1103 |
| VASP | r2scan+rvv10 | 600 | Li8Hg3 | 16.977 | 18 | −181.81817 | 0.008 | 0.0126 |
| VASP | r2scan+rvv10 | 600 | Li8Hg3 | 16.977 | 82 | −181.75276 | −0.033 | 0.0416 |
| VASP | r2scan+rvv10 (spin) | 500 | Li4Zn2Ag1 | 14.985 | 8 | −52.89328 |  | 0.1145 |
| VASP | r2scan+rvv10 (spin) | 600 | Li4Zn2Ag1 | 14.867 | 16 | −53.07494 | 0.035 | 0.0012 |
| VASP | r2scan+rvv10 (spin) | 600 | Li4Zn2Ag1 | 14.867 | 16 | −53.07494 | 0.038 | 0.0012 |
| VASP | r2scan+rvv10 (spin) | 500 | Li4Zn2Ag1 | 14.867 | 32 | −53.05382 |  | 0.1106 |
| VASP | r2scan+rvv10 | 500 | Li4Zn2Ag1 | 14.867 | 32 | −53.05383 |  | 0.1110 |
| VASP | r2scan+rvv10 | 600 | Li4Zn2Ag1 | 14.867 | 58 | −53.08127 | −0.053 | 0.0929 |
| VASP | r2scan+rvv10 (spin) | 500 | Li4Zn2Au1 | 14.618 | 8 | −84.53485 |  | 0.0392 |
| VASP | r2scan+rvv10 (spin) | 600 | Li4Zn2Au1 | 14.411 | 16 | −84.78572 | 0.051 | 0.0096 |
| VASP | r2scan+rvv10 (spin) | 600 | Li4Zn2Au1 | 14.413 | 16 | −84.78573 | 0.069 | 0.0096 |
| VASP | r2scan+rvv10 (spin) | 500 | Li4Zn2Au1 | 14.411 | 35 | −84.78004 |  | 0.0505 |
| VASP | r2scan+rvv10 | 500 | Li4Zn2Au1 | 14.411 | 35 | −84.78004 |  | 0.0511 |
| VASP | r2scan+rvv10 | 600 | Li4Zn2Au1 | 14.411 | 58 | −84.79156 | −0.034 | 0.0569 |
| VASP | r2scan+rvv10 (spin) | 500 | Ag1Au1Li4Zn2 | 14.892 | 9 | −103.75874 |  | 0.0518 |
| VASP | r2scan+rvv10 | 600 | Ag1Au1Li4Zn2 | 14.621 | 15 | −103.96375 | −0.122 | 0.0120 |
| VASP | r2scan+rvv10 | 600 | Ag1Au1Li4Zn2 | 14.611 | 15 | −103.96371 | −0.013 | 0.0009 |
| VASP | r2scan+rvv10 (spin) | 500 | Ag1Au1Li4Zn2 | 14.611 | 30 | −103.71793 |  | 0.0115 |
| VASP | r2scan+rvv10 | 500 | Ag1Au1Li4Zn2 | 14.611 | 30 | −103.71794 |  | 0.0092 |
| VASP | r2scan+rvv10 | 600 | Ag1Au1Li4Zn2 | 14.611 | 50 | −103.75964 | 0.159 | 0.0078 |
| VASP | r2scan+rvv10 (spin) | 500 | Na4 | 37.219 | 10 | −13.22443 |  | 0.0000 |
| VASP | r2scan+rvv10 | 600 | Na4 | 37.002 | 14 | −13.13524 | −0.003 | 0.0000 |
| VASP | r2scan+rvv10 | 600 | Na4 | 37.002 | 72 | −13.11468 | 0.024 | 0.0000 |
| VASP | r2scan+rvv10 (spin) | 500 | Li5Au2 | 15.244 | 18 | −121.87519 |  | 0.0355 |
| VASP | r2scan+rvv10 | 600 | Li5Au2 | 15.053 | 23 | −121.94699 | −0.044 | 0.0092 |
| VASP | r2scan+rvv10 | 600 | Li5Au2 | 15.053 | 134 | −121.90435 | −0.083 | 0.0269 |
| VASP | r2scan+rvv10 (spin) | 500 | Hg2Li4 | 17.205 | 18 | −115.52714 |  | 0.0634 |
| VASP | r2scan+rvv10 | 600 | Hg2Li4 | 17.057 | 22 | −115.54976 | −0.008 | 0.0171 |
| VASP | r2scan+rvv10 (spin) | 500 | Hg2Li4 | 17.057 | 50 | −115.52655 |  | 0.0077 |
| VASP | r2scan+rvv10 | 500 | Hg2Li4 | 17.057 | 50 | −115.52655 |  | 0.0080 |
| VASP | r2scan+rvv10 | 600 | Hg2Li4 | 17.057 | 92 | −115.57102 | −0.186 | 0.0318 |
| VASP | r2scan+rvv10 (spin) | 500 | Li3Tl1 | 18.099 | 8 | −65.79491 |  | 0.0000 |
| VASP | r2scan+rvv10 (spin) | 600 | Li3Tl1 | 18.146 | 10 | −65.77781 | 0.000 | 0.0000 |
| VASP | r2scan+rvv10 (spin) | 600 | Li3Tl1 | 18.147 | 10 | −65.77781 | −0.007 | 0.0000 |
| VASP | r2scan+rvv10 | 600 | Li3Tl1 | 18.146 | 72 | −65.81104 | −0.150 | 0.0000 |
| VASP | r2scan+rvv10 (spin) | 500 | Li6Au2Ag2 | 15.642 | 12 | −163.82137 |  | 0.0758 |
| VASP | r2scan+rvv10 | 600 | Li6Au2Ag2 | 15.371 | 18 | −163.88789 | −0.013 | 0.0131 |
| VASP | r2scan+rvv10 (spin) | 500 | Li6Au2Ag2 | 15.371 | 50 | −163.78402 |  | 0.0546 |
| VASP | r2scan+rvv10 | 500 | Li6Au2Ag2 | 15.371 | 50 | −163.78403 |  | 0.0632 |
| VASP | r2scan+rvv10 | 600 | Li6Au2Ag2 | 15.371 | 94 | −163.86988 | 0.084 | 0.0458 |
| VASP | r2scan+rvv10 (spin) | 500 | Zn1Au1Li2 | 14.715 | 10 | −67.66255 |  | 0.0000 |
| VASP | r2scan+rvv10 | 600 | Zn1Au1Li2 | 14.367 | 10 | −67.68089 | 0.030 | 0.0000 |
| VASP | r2scan+rvv10 (spin) | 500 | Zn1Au1Li2 | 14.367 | 22 | −67.70905 |  | 0.0000 |
| VASP | r2scan+rvv10 | 500 | Zn1Au1Li2 | 14.367 | 22 | −67.70902 |  | 0.0000 |
| VASP | r2scan+rvv10 | 600 | Zn1Au1Li2 | 14.367 | 72 | −67.72073 | 0.326 | 0.0000 |
| VASP | r2scan+rvv10 (spin) | 500 | Li8Au3 | 15.236 | 14 | −184.82295 |  | 0.0404 |
| VASP | r2scan+rvv10 | 600 | Li8Au3 | 15.047 | 18 | −184.98822 | 0.012 | 0.0182 |
| VASP | r2scan+rvv10 | 600 | Li8Au3 | 15.047 | 82 | −184.93577 | 0.012 | 0.0485 |
| VASP | r2scan+rvv10 (spin) | 500 | Li5Hg2 | 17.435 | 18 | −119.80664 |  | 0.1329 |
| VASP | r2scan+rvv10 | 600 | Li5Hg2 | 17.021 | 23 | −119.75406 | −0.012 | 0.0121 |
| VASP | r2scan+rvv10 | 600 | Li5Hg2 | 17.021 | 113 | −119.77385 | −0.084 | 0.0479 |
| VASP | r2scan+rvv10 (spin) | 500 | Hg1Ag5Li6 | 15.894 | 10 | −169.21608 |  | 0.0647 |
| VASP | r2scan+rvv10 (spin) | 600 | Hg1Ag5Li6 | 15.593 | 17 | −169.14461 | −0.070 | 0.0122 |
| VASP | r2scan+rvv10 (spin) | 500 | Hg1Ag5Li6 | 15.593 | 34 | −168.91829 |  | 0.0385 |
| VASP | r2scan+rvv10 | 500 | Hg1Ag5Li6 | 15.593 | 34 | −168.91829 |  | 0.0383 |
| VASP | r2scan+rvv10 | 600 | Hg1Ag5Li6 | 15.593 | 60 | −169.03503 | −0.213 | 0.0281 |
| VASP | r2scan+rvv10 (spin) | 500 | Li8Au4 | 15.528 | 12 | −235.30844 |  | 0.0489 |
| VASP | r2scan+rvv10 | 600 | Li8Au4 | 15.267 | 16 | −235.31871 | −0.037 | 0.0139 |
| VASP | r2scan+rvv10 (spin) | 500 | Li8Au4 | 15.267 | 36 | −235.30428 |  | 0.0649 |
| VASP | r2scan+rvv10 | 500 | Li8Au4 | 15.267 | 36 | −235.30431 |  | 0.0705 |
| VASP | r2scan+rvv10 | 600 | Li8Au4 | 15.267 | 56 | −235.38002 | −0.344 | 0.0302 |
| VASP | r2scan+rvv10 (spin) | 500 | Li2Ag1Au1 | 15.154 | 8 | −77.73357 |  | 0.0000 |
| VASP | r2scan+rvv10 | 600 | Li2Ag1Au1 | 14.750 | 10 | −77.70349 | 0.022 | 0.0000 |
| VASP | r2scan+rvv10 (spin) | 500 | Li2Ag1Au1 | 14.750 | 22 | −77.71409 |  | 0.0000 |
| VASP | r2scan+rvv10 | 500 | Li2Ag1Au1 | 14.750 | 22 | −77.71409 |  | 0.0000 |
| VASP | r2scan+rvv10 | 600 | Li2Ag1Au1 | 14.750 | 72 | −77.70596 | 0.132 | 0.0000 |
| VASP | r2scan+rvv10 (spin) | 500 | Li8Tl1Hg3 | 17.782 | 10 | −234.83501 |  | 0.0510 |
| VASP | r2scan+rvv10 | 600 | Li8Tl1Hg3 | 17.505 | 16 | −234.88273 | −0.025 | 0.0252 |
| VASP | r2scan+rvv10 | 600 | Li8Tl1Hg3 | 17.505 | 72 | −234.84143 | −0.090 | 0.0513 |
